# Inelastic neutron scattering: Lu3B8Sb5O24, polymorph S75

The nominal charges in Lu3B8Sb5O24 are Lu +3, B +3, Sb +3 and O -2.

Inelastic neutron scattering of polymorph S75: peaks of a powder's coherent one-phonon spectrum at 20 K, from the learned potential's phonons, averaged over Q from 2 to 10 1/Å
A peak is a bin, 1.30 meV wide, that stands over three combined standard errors above the dip between it and any higher one. The search starts after the first bin that lies wholly above 0.1 THz, and at most the ten highest are listed.
| Energy (meV) | THz | S (fm² per meV and atom) | Standard error of S over ten batches of directions |
| --- | --- | --- | --- |
| 7.2 | 1.73 | 0.0880 | ±0.0011 |
| 12.4 | 3.00 | 0.0751 | ±0.0008 |
| 22.8 | 5.52 | 0.0799 | ±0.0012 |
| 26.7 | 6.46 | 0.0791 | ±0.0009 |
| 29.3 | 7.09 | 0.0701 | ±0.0010 |
| 33.2 | 8.04 | 0.0616 | ±0.0012 |
| 38.5 | 9.30 | 0.0409 | ±0.0010 |
| 42.4 | 10.25 | 0.0327 | ±0.0009 |
| 71.1 | 17.18 | 0.0343 | ±0.0008 |
| 89.3 | 21.60 | 0.0257 | ±0.0005 |

Limits and warnings
The bars cover the sampling alone. Incoherent scattering, absorption, scattering by several phonons and the modes' widths are left out, as is which Q and E an instrument can reach.
With the force constants interpolated between the supercell's own wave vectors, S75 has imaginary modes down to 0.06i THz, which are left out of any sum that meets them. At q = (−1/23, −1/23, 1/23) in the conventional cell's reciprocal axes, interpolation gives 0.06i THz, and a supercell that holds that wave vector gives 0.26 THz. So that mode is an artefact of the interpolation.
For Sb in S75 43% of the rms force isn't harmonic at 600 K, so that element's motion is rough from there.
No separate long-range electric term is added to the phonons, so the splitting of longitudinal from transverse optical modes is missing at Γ and rough near it.
Neutrons are strongly absorbed by natural B, and that absorption is left out.

Wall time and hardware
The phonons, the pair distributions and the neutron spectra together, in the learned potential, for S75 (40 atoms in the cell): 78 s on one H100 and 20 CPU cores, both shared with up to five other calculations.
